# A pull to the peak of the stress for F1-4: Cs5NaSb2O8

Its self-consistent runs. A gap that is reported also takes in k-points off these meshes
| Program | Functional | Cutoff (eV) | Cell | Å³/atom | k-points | Energy (eV) | Band edges on its mesh (eV) | Pressure (GPa) | Largest force (eV/Å) |
| --- | --- | --- | --- | --- | --- | --- | --- | --- | --- |
| Our DFT code | r2scan+rvv10 | 500 | Cs10Na2Sb4O16 | 22.435 | 14 | −94908.60433 | 4.5684 8.1204 | −0.211 | 0.0005 |
| Our DFT code | r2scan+rvv10 | 500 | Cs10Na2Sb4O16 | 22.660 | 14 | −94908.59078 | 4.4777 8.0026 | −0.522 | 0.0008 |
| Our DFT code | r2scan+rvv10 | 500 | Cs10Na2Sb4O16 | 22.660 | 14 | −94908.59112 | 4.4776 8.0102 | −0.532 | 0.0012 |
| Our DFT code | r2scan+rvv10 | 500 | Cs10Na2Sb4O16 | 22.434 | 14 | −94908.60264 | 4.5693 8.1204 | −0.204 | 0.0019 |
| Our DFT code | r2scan+rvv10 | 500 | Cs10Na2Sb4O16 | 22.434 | 14 | −94908.59967 | 4.5615 8.1219 | −0.220 | 0.0006 |
| Our DFT code | r2scan+rvv10 | 500 | Cs10Na2Sb4O16 | 22.434 | 14 | −94908.60256 | 4.5706 8.1221 | −0.204 | 0.0010 |
| Our DFT code | r2scan+rvv10 | 500 | Cs10Na2Sb4O16 | 22.396 | 14 | −94908.60569 | 4.5845 8.1396 | −0.152 | 0.0007 |
| Our DFT code | r2scan+rvv10 | 500 | Cs10Na2Sb4O16 | 22.396 | 14 | −94908.60572 | 4.5846 8.1400 | −0.153 | 0.0011 |
| Our DFT code | r2scan+rvv10 | 500 | Cs10Na2Sb4O16 | 22.550 | 14 | −94908.45088 | 4.5112 8.0417 | −0.358 | 0.0007 |
| Our DFT code | r2scan+rvv10 | 500 | Cs10Na2Sb4O16 | 22.706 | 14 | −94908.46245 | 4.4570 7.9733 | −0.568 | 0.0014 |
| Our DFT code | r2scan+rvv10 | 500 | Cs10Na2Sb4O16 | 22.694 | 14 | −94908.46618 | 4.4579 7.9749 | −0.552 | 0.0008 |
| Our DFT code | r2scan+rvv10 | 500 | Cs10Na2Sb4O16 | 22.677 | 14 | −94908.46781 | 4.4635 7.9831 | −0.529 | 0.0004 |
| Our DFT code | r2scan+rvv10 | 500 | Cs10Na2Sb4O16 | 22.683 | 14 | −94908.46797 | 4.4610 7.9804 | −0.538 | 0.0025 |
| Our DFT code | r2scan+rvv10 | 500 | Cs10Na2Sb4O16 | 23.036 | 14 | −94908.07718 | 4.3177 7.7896 | −0.869 | 0.0020 |
| Our DFT code | r2scan+rvv10 | 500 | Cs10Na2Sb4O16 | 23.098 | 14 | −94908.07948 | 4.2972 7.7639 | −0.940 | 0.0008 |
| Our DFT code | r2scan+rvv10 | 500 | Cs10Na2Sb4O16 | 23.094 | 14 | −94908.07982 | 4.2973 7.7647 | −0.936 | 0.0020 |
| Our DFT code | r2scan+rvv10 | 500 | Cs10Na2Sb4O16 | 23.475 | 14 | −94907.57813 | 4.0999 7.5707 | −0.655 | 0.0020 |
| Our DFT code | r2scan+rvv10 | 500 | Cs10Na2Sb4O16 | 23.507 | 14 | −94907.59717 | 4.0978 7.5509 | −0.693 | 0.0005 |
| Our DFT code | r2scan+rvv10 | 500 | Cs10Na2Sb4O16 | 23.528 | 14 | −94907.59890 | 4.0947 7.5409 | −0.732 | 0.0015 |
| Our DFT code | r2scan+rvv10 | 500 | Cs10Na2Sb4O16 | 23.520 | 14 | −94907.59932 | 4.1000 7.5446 | −0.731 | 0.0011 |
| Our DFT code | r2scan+rvv10 | 500 | Cs10Na2Sb4O16 | 23.509 | 14 | −94907.59934 | 4.1038 7.5493 | −0.718 | 0.0019 |
| Our DFT code | r2scan+rvv10 | 500 | Cs10Na2Sb4O16 | 22.893 | 14 | −94908.29875 | 4.3764 7.8697 | −0.769 | 0.0008 |
| Our DFT code | r2scan+rvv10 | 500 | Cs10Na2Sb4O16 | 23.288 | 14 | −94907.82286 | 4.2249 7.6640 | −1.044 | 0.0009 |
| Our DFT code | r2scan+rvv10 | 500 | Cs10Na2Sb4O16 | 23.312 | 14 | −94907.82305 | 4.2167 7.6534 | −1.069 | 0.0019 |
| Our DFT code | r2scan+rvv10 | 500 | Cs10Na2Sb4O16 | 23.204 | 14 | −94907.95542 | 4.2559 7.7085 | −1.011 | 0.0014 |
| Our DFT code | r2scan+rvv10 | 500 | Cs10Na2Sb4O16 | 23.418 | 14 | −94907.68428 | 4.1806 7.5982 | −1.124 | 0.0130 |

Further known sources of error: an incomplete relaxation.
